# Phonons of S1 in DFT: MnSnN6O18

Calculated with VASP (r²SCAN+rVV10) and phonopy.

## The displacements

| Run | Atom | Displacement (Å) | Energy above the undisplaced cell (meV) | Restoring force over displacement (eV/Å²) | Electronic steps |
| --- | --- | --- | --- | --- | --- |
| 1 | N 1 | −0.0170 0.0000 −0.0105 | 9.81 | 46.531 | 27 |
| 2 | N 1 | 0.0085 0.0147 −0.0105 | 14.28 | 68.280 | 26 |
| 3 | N 1 | 0.0085 −0.0147 −0.0105 | 13.57 | 65.005 | 26 |
| 4 | N 4 | −0.0170 0.0000 −0.0105 | 11.19 | 54.050 | 24 |
| 5 | N 4 | 0.0085 0.0147 −0.0105 | 11.94 | 57.832 | 26 |
| 6 | N 4 | 0.0085 −0.0147 −0.0105 | 13.85 | 67.512 | 27 |
| 7 | O 19 | −0.0170 0.0000 −0.0105 | 2.03 | 10.502 | 23 |
| 8 | O 19 | 0.0085 0.0147 −0.0105 | 8.32 | 40.037 | 23 |
| 9 | O 19 | 0.0085 −0.0147 −0.0105 | 9.21 | 46.749 | 24 |
| 10 | O 22 | −0.0170 0.0000 −0.0105 | 5.83 | 26.853 | 26 |
| 11 | O 22 | 0.0085 0.0147 −0.0105 | 6.71 | 33.468 | 27 |
| 12 | O 22 | 0.0085 −0.0147 −0.0105 | 3.20 | 14.391 | 27 |
| 13 | O 28 | −0.0170 0.0000 −0.0105 | 8.57 | 38.885 | 24 |
| 14 | O 28 | 0.0085 0.0147 −0.0105 | 2.43 | 11.705 | 24 |
| 15 | O 28 | 0.0085 −0.0147 −0.0105 | 9.25 | 45.525 | 24 |
| 16 | O 37 | −0.0170 0.0000 −0.0105 | 6.18 | 31.335 | 24 |
| 17 | O 37 | 0.0085 0.0147 −0.0105 | 7.07 | 32.204 | 24 |
| 18 | O 37 | 0.0085 −0.0147 −0.0105 | 2.94 | 13.834 | 27 |
| 19 | O 49 | −0.0170 0.0000 −0.0105 | 6.30 | 28.957 | 27 |
| 20 | O 49 | 0.0085 0.0147 −0.0105 | 4.72 | 20.738 | 27 |
| 21 | O 49 | 0.0085 −0.0147 −0.0105 | 2.16 | 9.671 | 24 |
| 22 | O 55 | −0.0170 0.0000 −0.0105 | 6.32 | 30.760 | 26 |
| 23 | O 55 | 0.0085 0.0147 −0.0105 | 4.85 | 21.130 | 23 |
| 24 | O 55 | 0.0085 −0.0147 −0.0105 | 2.59 | 10.098 | 24 |
| 25 | Mn 73 | −0.0170 0.0000 −0.0105 | 1.90 | 8.519 | 24 |
| 26 | Sn 76 | −0.0170 0.0000 −0.0105 | 5.02 | 23.447 | 24 |
| 27 | N 1 | 0.0170 0.0000 0.0105 | 9.26 | 45.602 | 27 |
| 28 | N 1 | −0.0085 −0.0147 0.0105 | 13.56 | 67.727 | 27 |
| 29 | N 1 | −0.0085 0.0147 0.0105 | 13.40 | 66.588 | 24 |
| 30 | N 4 | 0.0170 0.0000 0.0105 | 10.91 | 53.120 | 27 |
| 31 | N 4 | −0.0085 −0.0147 0.0105 | 12.30 | 60.181 | 27 |
| 32 | N 4 | −0.0085 0.0147 0.0105 | 13.63 | 66.688 | 26 |
| 33 | O 19 | 0.0170 0.0000 0.0105 | 2.89 | 10.729 | 27 |
| 34 | O 19 | −0.0085 −0.0147 0.0105 | 9.07 | 43.518 | 24 |
| 35 | O 19 | −0.0085 0.0147 0.0105 | 9.34 | 42.671 | 27 |
| 36 | O 22 | 0.0170 0.0000 0.0105 | 6.03 | 29.125 | 24 |
| 37 | O 22 | −0.0085 −0.0147 0.0105 | 6.74 | 30.539 | 27 |
| 38 | O 22 | −0.0085 0.0147 0.0105 | 3.24 | 14.461 | 27 |
| 39 | O 28 | 0.0170 0.0000 0.0105 | 8.35 | 42.398 | 27 |
| 40 | O 28 | −0.0085 −0.0147 0.0105 | 2.94 | 11.784 | 27 |
| 41 | O 28 | −0.0085 0.0147 0.0105 | 8.84 | 41.609 | 27 |
| 42 | O 37 | 0.0170 0.0000 0.0105 | 6.51 | 28.827 | 27 |
| 43 | O 37 | −0.0085 −0.0147 0.0105 | 7.03 | 35.052 | 27 |
| 44 | O 37 | −0.0085 0.0147 0.0105 | 3.22 | 13.615 | 24 |
| 45 | O 49 | 0.0170 0.0000 0.0105 | 5.78 | 28.155 | 24 |
| 46 | O 49 | −0.0085 −0.0147 0.0105 | 4.52 | 22.081 | 23 |
| 47 | O 49 | −0.0085 0.0147 0.0105 | 2.41 | 9.851 | 27 |
| 48 | O 55 | 0.0170 0.0000 0.0105 | 6.91 | 32.076 | 24 |
| 49 | O 55 | −0.0085 −0.0147 0.0105 | 4.05 | 19.992 | 27 |
| 50 | O 55 | −0.0085 0.0147 0.0105 | 2.09 | 9.921 | 26 |
| 51 | Mn 73 | 0.0170 0.0000 0.0105 | 2.10 | 8.129 | 27 |
| 52 | Sn 76 | 0.0170 0.0000 0.0105 | 5.01 | 23.423 | 27 |

## The run that the report quotes

```
DAV:  21    -0.638896494971E+03    0.43663E-04   -0.19285E-05 12816   0.531E-02    0.137E-02
DAV:  22    -0.638896425628E+03    0.69343E-04   -0.16087E-05 12328   0.293E-02    0.198E-02
DAV:  23    -0.638896428772E+03   -0.31438E-05   -0.45500E-06  9352   0.323E-02    0.781E-03
DAV:  24    -0.638896433703E+03   -0.49314E-05   -0.23694E-06  8032   0.166E-02    0.310E-03
DAV:  25    -0.638896441141E+03   -0.74381E-05   -0.14381E-06  7976   0.181E-02    0.214E-03
DAV:  26    -0.638896446918E+03   -0.57766E-05   -0.99578E-07  7648   0.138E-02    0.168E-03
DAV:  27    -0.638896447397E+03   -0.47938E-06   -0.88392E-07  7696   0.117E-02
   1 F= -.63889645E+03 E0= -.63889645E+03  d E =-.717813E-12  mag=    15.0000
```

```
  FREE ENERGIE OF THE ION-ELECTRON SYSTEM (eV)
  ---------------------------------------------------
  free  energy   TOTEN  =      -638.89644740 eV

  energy  without entropy=     -638.89644740  energy(sigma->0) =     -638.89644740
 POSITION                                       TOTAL-FORCE (eV/Angst)
 -----------------------------------------------------------------------------------
      2.74666      0.00535    -10.84645        -0.018539     -0.010905      0.020827
      2.74666      0.00535     -5.76705        -0.013681     -0.007547      0.023908
     -5.43835      0.00535     -5.76705         0.001373     -0.009055      0.022113
      1.38256     -2.41287     -8.30160        -0.578502      1.388986      0.162062
      1.37406     -2.39815     -3.21166         0.002553      0.003808      0.003800
     -2.71844      4.69028     -8.29106         0.000003      0.002982      0.003230
     -2.70268     -4.69938     -8.29106        -0.005486     -0.000379      0.003894
      1.38983      2.38905     -8.29106         0.001560     -0.014970      0.002830
      1.38983      2.38905     -3.21166         0.006583     -0.008274      0.001779
     -1.36870     -2.38136     -5.76705         0.000738      0.008885      0.019784
      2.72381      4.70707     -5.76705        -0.001892      0.002616      0.022593
     -1.36870     -2.38136    -10.84645         0.005142      0.021551      0.024598
     -2.76389      0.00910     -3.21166         0.002955     -0.016975      0.004115
      5.42112      0.00910     -8.29106         0.002462     -0.008867      0.004242
     -2.76389      0.00910     -8.29106         0.011883     -0.003369      0.003483
      2.71454     -4.71242     -5.76705         0.016342     -0.010653      0.028388
     -1.37797      2.37601    -10.84645         0.010664     -0.004106      0.022508
     -1.37797      2.37601     -5.76705         0.019477     -0.009061      0.017067
      2.81936      1.19462    -10.75925        -0.003267     -0.001537     -0.028603
      2.81936      1.19462     -5.67986        -0.004179     -0.003272     -0.028965
     -5.36566      1.19462     -5.67986        -0.006709     -0.003573     -0.028821
     -6.50305     -0.66050     -5.73759         0.009621      0.006975     -0.007678
      1.68196     -0.66050    -10.81699         0.023482      0.010574     -0.014557
      1.68196     -0.66050     -5.73759         0.015402      0.008365     -0.004762
     -0.26897      1.78687    -10.81699        -0.013046      0.008965     -0.009586
     -0.26897      1.78687     -5.73759        -0.017177      0.010379     -0.008813
      3.82353     -5.30156     -5.73759        -0.015703      0.010146     -0.007320
     -3.81020      0.58838     -3.16814         0.016572      0.012477      0.000018
      4.37481      0.58838     -8.24754         0.017263      0.008171      0.000941
     -3.81020      0.58838     -8.24754         0.013508      0.010188      0.000354
     -0.37511     -3.03894     -5.67986        -0.003521      0.008216     -0.028316
      3.71740      4.04948     -5.67986        -0.003003      0.008743     -0.029044
     -0.37511     -3.03894    -10.75925        -0.005929      0.003945     -0.034453
     -1.67785     -4.08289     -8.24754        -0.003369     -0.019206      0.000994
      2.41465      3.00554     -8.24754        -0.000220     -0.015110      0.000262
      2.41465      3.00554     -3.16814        -0.008695     -0.020805      0.000203
     -1.65018      0.55649     -3.31211        -0.017644     -0.007862     -0.005313
      6.53483      0.55649     -8.39151        -0.017646     -0.009867     -0.007943
     -1.65018      0.55649     -8.39151        -0.025119     -0.012543     -0.004387
     -1.41299     -1.12637     -5.73759        -0.000025     -0.014982     -0.004166
      2.67951      5.96206     -5.73759         0.000132     -0.010855     -0.007896
     -1.41299     -1.12637    -10.81699        -0.003183     -0.023020     -0.013795
      0.34315     -1.70734     -8.39151         0.389434     -0.341885     -0.068109
      0.34315     -1.70734     -3.31211         0.019261     -0.010664     -0.005856
     -3.74935      5.38109     -8.39151         0.020373     -0.010491     -0.007405
      1.64826     -5.24410     -5.67986         0.003440     -0.003589     -0.030797
     -2.44425      1.84432    -10.75925         0.005928     -0.001845     -0.028912
     -2.44425      1.84432     -5.67986         0.002146     -0.003390     -0.026804
      2.51035     -1.69281     -3.16212         0.004898     -0.012196      0.008549
     -1.58216      5.39562     -8.24152         0.007334     -0.011294      0.009639
      2.51035     -1.69281     -8.24152         0.075331     -0.166376     -0.046464
     -3.88166     -4.06800     -8.24152         0.009399      0.009249      0.007685
      0.21084      3.02043     -8.24152         0.000071      0.018453      0.011944
      0.21084      3.02043     -3.16212         0.000726      0.014804      0.008586
     -2.53113     -3.01168     -5.85583        -0.018426     -0.004332      0.009859
      1.56138      4.07675     -5.85583        -0.019616     -0.004062      0.011201
     -2.53113     -3.01168    -10.93522        -0.027425     -0.009355      0.010744
     -4.31125     -0.68618     -5.85583         0.009782     -0.011321      0.012402
      3.87376     -0.68618    -10.93522         0.020506     -0.018479      0.009844
      3.87376     -0.68618     -5.85583         0.015409     -0.016726      0.007101
     -2.72119     -1.32762     -8.24152        -0.017081     -0.001745      0.010412
     -2.72119     -1.32762     -3.16212        -0.012239      0.008419      0.007383
      5.46382     -1.32762     -8.24152        -0.007430      0.004393      0.008293
     -2.78548     -5.93758     -8.39151        -0.001091      0.021078     -0.007512
      1.30702      1.15085     -8.39151        -0.000558      0.033485     -0.004230
      1.30702      1.15085     -3.31211        -0.001694      0.024445     -0.005071
      1.39554     -3.59392     -8.24754         0.078657     -0.854656     -0.050061
      1.39554     -3.59392     -3.16814        -0.016908      0.012373     -0.000185
     -2.69696      3.49451     -8.24754        -0.016272      0.012489      0.001096
     -1.34263      3.69786    -10.93522         0.005537      0.022485      0.010382
     -1.34263      3.69786     -5.85583         0.001806      0.018444      0.017499
      2.74988     -3.39057     -5.85583        -0.003023      0.020258      0.000063
     -0.00000      0.00000    -14.72673         0.000695     -0.002714     -0.014992
      0.00000      0.00000     -9.64733         0.013276     -0.042358      0.025025
      0.00000      0.00000     -4.56793         0.003821     -0.007724     -0.012538
     -4.09251     -2.36281     -7.06771         0.004352      0.001102     -0.001154
     -0.00000      4.72562     -7.06771         0.003417      0.001518     -0.005889
      4.09250     -2.36281     -7.06771         0.034984      0.023028      0.008692
 -----------------------------------------------------------------------------------
    total drift:                                0.000959     -0.000498      0.002454
```

## Frequencies at the wave vectors that the supercell holds, in THz

(0.333, −0.333, −0.333): 1.80 1.88 2.28 2.34 2.48 2.52 2.75 2.89 2.96 3.16 3.32 3.35 3.49 3.84 3.88 4.11 4.19 4.26 4.51 4.84 4.85 4.94 5.13 5.14 5.56 5.76 5.86 6.07 6.21 6.57 6.67 7.04 8.13 8.27 8.38 8.68 10.07 10.27 10.78 11.40 11.50 11.62 20.87 21.07 21.10 21.13 21.28 21.33 21.71 21.75 21.82 22.23 22.23 22.27 23.77 23.82 23.84 23.87 23.90 23.90 28.61 28.98 29.03 29.60 29.80 30.45 36.64 37.02 37.40 37.59 38.13 38.73 48.13 48.16 48.31 48.48 48.85 48.97
